# A search for the first reaction for S3: TlPd2Cl5

Its self-consistent runs, the preliminary ones and those for corrections included. Energies and band edges depend on the cutoff and k-points, and different programs and functionals share no zero
| Program | Functional | Cutoff (eV) | Cell | Å³/atom | k-points | Energy (eV) | Pressure (GPa) | Largest force (eV/Å) |
| --- | --- | --- | --- | --- | --- | --- | --- | --- |
| VASP | r2scan+rvv10 (spin) | 500 | Pd2Cl4 | 23.257 | 14 | −69.23004 |  | 0.0046 |
| VASP | r2scan+rvv10 | 600 | Pd2Cl4 | 21.706 | 14 | −69.29580 | −0.017 | 0.0032 |
| VASP | r2scan+rvv10 | 600 | Pd2Cl4 | 21.706 | 64 | −69.29589 | 0.092 | 0.0048 |
| VASP | r2scan+rvv10 | 600 | Pd2Cl4 | 21.706 | 52 | −69.29586 | 0.091 | 0.0048 |
| VASP | r2scan+rvv10 (spin) | 500 | Tl1Pd1Cl3 | 23.754 | 8 | −95.52814 |  | 0.0000 |
| VASP | r2scan+rvv10 | 600 | Tl1Pd1Cl3 | 23.282 | 8 | −95.55498 | 0.111 | 0.0000 |
| VASP | r2scan+rvv10 (spin) | 500 | Tl1Pd1Cl3 | 23.282 | 10 | −95.50391 |  | 0.0000 |
| VASP | r2scan+rvv10 | 500 | Tl1Pd1Cl3 | 23.282 | 10 | −95.50262 |  | 0.0000 |
| VASP | r2scan+rvv10 | 600 | Tl1Pd1Cl3 | 23.282 | 28 | −95.51882 | 0.284 | 0.0000 |
| VASP | r2scan+rvv10 (spin) | 500 | Pd2O2 | 12.539 | 18 | −56.13627 |  | 0.0000 |
| VASP | r2scan+rvv10 | 600 | Pd2O2 | 12.369 | 24 | −56.15381 | 0.167 | 0.0000 |
| VASP | r2scan+rvv10 (spin) | 500 | Pd2O2 | 12.369 | 40 | −56.13822 |  | 0.0000 |
| VASP | r2scan+rvv10 | 500 | Pd2O2 | 12.369 | 40 | −56.13822 |  | 0.0000 |
| VASP | r2scan+rvv10 (spin) | 500 | Pd4O4 | 12.369 | 20 | −112.27782 |  | 0.0000 |
| VASP | r2scan+rvv10 | 600 | Pd2O2 | 12.369 | 216 | −56.14972 | 0.126 | 0.0000 |
| VASP | r2scan+rvv10 (spin) | 500 | Tl2Pd1Cl6 | 26.001 | 4 | −169.42609 |  | 0.0372 |
| VASP | r2scan+rvv10 | 600 | Tl2Pd1Cl6 | 25.123 | 3 | −169.46107 | 0.028 | 0.0011 |
| VASP | r2scan+rvv10 | 600 | Tl2Pd1Cl6 | 25.123 | 10 | −169.46581 | 0.102 | 0.0083 |
| VASP | r2scan+rvv10 (spin) | 500 | Tl2Pd6O8 | 13.876 | 4 | −289.88409 |  | 0.0242 |
| VASP | r2scan+rvv10 | 600 | Tl2Pd6O8 | 13.792 | 3 | −289.94095 | 0.070 | 0.0034 |
| VASP | r2scan+rvv10 | 600 | Tl2Pd6O8 | 13.792 | 10 | −289.93285 | −0.058 | 0.0009 |
